# Phonons of S28 in DFT: K3AgSe2O6

Calculated with VASP (r²SCAN+rVV10) and phonopy.

## The displacements

| Run | Atom | Displacement (Å) | Energy above the undisplaced cell (meV) | Restoring force over displacement (eV/Å²) | Electronic steps |
| --- | --- | --- | --- | --- | --- |
| 1 | O 1 | −0.0131 −0.0151 −0.0000 | 4.55 | 26.526 | 13 |
| 2 | O 1 | −0.0134 0.0149 −0.0000 | 1.08 | 5.495 | 13 |
| 3 | O 1 | 0.0035 0.0007 −0.0197 | 1.27 | 6.110 | 13 |
| 4 | O 3 | −0.0131 −0.0151 −0.0000 | 0.61 | 4.349 | 14 |
| 5 | O 3 | −0.0134 0.0149 −0.0000 | 4.91 | 22.340 | 14 |
| 6 | O 3 | 0.0035 0.0007 −0.0197 | 1.63 | 9.380 | 13 |
| 7 | O 5 | −0.0131 −0.0151 −0.0000 | 1.17 | 5.640 | 13 |
| 8 | O 5 | −0.0134 0.0149 −0.0000 | 1.80 | 10.752 | 14 |
| 9 | O 5 | 0.0035 0.0007 −0.0197 | 6.60 | 29.571 | 13 |
| 10 | O 7 | −0.0131 −0.0151 −0.0000 | 0.48 | 5.206 | 14 |
| 11 | O 7 | −0.0134 0.0149 −0.0000 | 3.81 | 18.453 | 14 |
| 12 | O 7 | 0.0035 0.0007 −0.0197 | 3.05 | 14.216 | 14 |
| 13 | O 9 | −0.0131 −0.0151 −0.0000 | 0.64 | 5.098 | 14 |
| 14 | O 9 | −0.0134 0.0149 −0.0000 | 2.53 | 10.625 | 13 |
| 15 | O 9 | 0.0035 0.0007 −0.0197 | 4.30 | 26.342 | 14 |
| 16 | O 11 | −0.0131 −0.0151 −0.0000 | 4.39 | 22.612 | 14 |
| 17 | O 11 | −0.0134 0.0149 −0.0000 | 1.42 | 5.143 | 13 |
| 18 | O 11 | 0.0035 0.0007 −0.0197 | 0.55 | 4.498 | 13 |
| 19 | O 13 | −0.0131 −0.0151 −0.0000 | 5.29 | 26.933 | 13 |
| 20 | O 13 | −0.0134 0.0149 −0.0000 | 1.33 | 6.507 | 14 |
| 21 | O 13 | 0.0035 0.0007 −0.0197 | 1.82 | 8.792 | 13 |
| 22 | O 15 | −0.0131 −0.0151 −0.0000 | 1.07 | 4.800 | 13 |
| 23 | O 15 | −0.0134 0.0149 −0.0000 | 3.98 | 18.704 | 14 |
| 24 | O 15 | 0.0035 0.0007 −0.0197 | 2.72 | 11.680 | 13 |
| 25 | O 17 | −0.0131 −0.0151 −0.0000 | 1.07 | 4.369 | 14 |
| 26 | O 17 | −0.0134 0.0149 −0.0000 | 2.02 | 10.037 | 13 |
| 27 | O 17 | 0.0035 0.0007 −0.0197 | 5.47 | 26.084 | 14 |
| 28 | O 19 | −0.0131 −0.0151 −0.0000 | 0.63 | 4.452 | 13 |
| 29 | O 19 | −0.0134 0.0149 −0.0000 | 3.39 | 17.625 | 12 |
| 30 | O 19 | 0.0035 0.0007 −0.0197 | 2.26 | 12.110 | 13 |
| 31 | O 21 | −0.0131 −0.0151 −0.0000 | 0.62 | 4.176 | 12 |
| 32 | O 21 | −0.0134 0.0149 −0.0000 | 2.20 | 10.364 | 14 |
| 33 | O 21 | 0.0035 0.0007 −0.0197 | 4.86 | 25.231 | 13 |
| 34 | O 23 | −0.0131 −0.0151 −0.0000 | 5.03 | 25.033 | 13 |
| 35 | O 23 | −0.0134 0.0149 −0.0000 | 1.26 | 6.445 | 12 |
| 36 | O 23 | 0.0035 0.0007 −0.0197 | 1.39 | 7.567 | 13 |
| 37 | O 25 | −0.0131 −0.0151 −0.0000 | 5.23 | 25.200 | 13 |
| 38 | O 25 | −0.0134 0.0149 −0.0000 | 0.68 | 4.764 | 14 |
| 39 | O 25 | 0.0035 0.0007 −0.0197 | 2.42 | 11.826 | 13 |
| 40 | O 27 | −0.0131 −0.0151 −0.0000 | 1.22 | 5.396 | 13 |
| 41 | O 27 | −0.0134 0.0149 −0.0000 | 3.78 | 17.867 | 13 |
| 42 | O 27 | 0.0035 0.0007 −0.0197 | 1.99 | 9.965 | 13 |
| 43 | O 29 | −0.0131 −0.0151 −0.0000 | 0.91 | 5.165 | 13 |
| 44 | O 29 | −0.0134 0.0149 −0.0000 | 1.48 | 7.363 | 12 |
| 45 | O 29 | 0.0035 0.0007 −0.0197 | 5.90 | 28.134 | 13 |
| 46 | O 31 | −0.0131 −0.0151 −0.0000 | 0.99 | 4.999 | 13 |
| 47 | O 31 | −0.0134 0.0149 −0.0000 | 4.00 | 20.917 | 13 |
| 48 | O 31 | 0.0035 0.0007 −0.0197 | 1.82 | 10.013 | 14 |
| 49 | O 33 | −0.0131 −0.0151 −0.0000 | 0.89 | 5.258 | 13 |
| 50 | O 33 | −0.0134 0.0149 −0.0000 | 1.92 | 9.335 | 14 |
| 51 | O 33 | 0.0035 0.0007 −0.0197 | 4.67 | 25.667 | 14 |
| 52 | O 35 | −0.0131 −0.0151 −0.0000 | 4.79 | 24.026 | 13 |
| 53 | O 35 | −0.0134 0.0149 −0.0000 | 1.26 | 5.899 | 14 |
| 54 | O 35 | 0.0035 0.0007 −0.0197 | 2.09 | 10.778 | 13 |
| 55 | K 37 | −0.0131 −0.0151 −0.0000 | 0.65 | 3.250 | 14 |
| 56 | K 37 | −0.0134 0.0149 −0.0000 | 0.60 | 2.924 | 14 |
| 57 | K 37 | 0.0035 0.0007 −0.0197 | 0.66 | 3.758 | 13 |
| 58 | K 39 | −0.0131 −0.0151 −0.0000 | 0.50 | 2.217 | 14 |
| 59 | K 39 | −0.0134 0.0149 −0.0000 | 0.86 | 3.879 | 14 |
| 60 | K 39 | 0.0035 0.0007 −0.0197 | 0.76 | 3.315 | 13 |
| 61 | K 41 | −0.0131 −0.0151 −0.0000 | 0.92 | 3.928 | 13 |
| 62 | K 41 | −0.0134 0.0149 −0.0000 | 0.79 | 3.752 | 13 |
| 63 | K 41 | 0.0035 0.0007 −0.0197 | 0.36 | 2.690 | 13 |
| 64 | K 43 | −0.0131 −0.0151 −0.0000 | 0.62 | 2.728 | 14 |
| 65 | K 43 | −0.0134 0.0149 −0.0000 | 0.54 | 2.496 | 15 |
| 66 | K 43 | 0.0035 0.0007 −0.0197 | 0.27 | 2.405 | 13 |
| 67 | K 45 | −0.0131 −0.0151 −0.0000 | 0.46 | 2.890 | 14 |
| 68 | K 45 | −0.0134 0.0149 −0.0000 | 0.51 | 2.622 | 13 |
| 69 | K 45 | 0.0035 0.0007 −0.0197 | 0.82 | 3.081 | 13 |
| 70 | K 47 | −0.0131 −0.0151 −0.0000 | 0.70 | 3.615 | 13 |
| 71 | K 47 | −0.0134 0.0149 −0.0000 | 0.67 | 3.417 | 13 |
| 72 | K 47 | 0.0035 0.0007 −0.0197 | 0.52 | 2.630 | 14 |
| 73 | K 49 | −0.0131 −0.0151 −0.0000 | 0.93 | 4.233 | 14 |
| 74 | K 49 | −0.0134 0.0149 −0.0000 | 0.83 | 4.202 | 14 |
| 75 | K 49 | 0.0035 0.0007 −0.0197 | 0.77 | 3.926 | 14 |
| 76 | K 51 | −0.0131 −0.0151 −0.0000 | 0.51 | 2.304 | 14 |
| 77 | K 51 | −0.0134 0.0149 −0.0000 | 0.59 | 2.633 | 13 |
| 78 | K 51 | 0.0035 0.0007 −0.0197 | 0.48 | 2.862 | 13 |
| 79 | K 53 | −0.0131 −0.0151 −0.0000 | 0.41 | 2.413 | 13 |
| 80 | K 53 | −0.0134 0.0149 −0.0000 | 0.48 | 2.481 | 15 |
| 81 | K 53 | 0.0035 0.0007 −0.0197 | 0.34 | 1.596 | 13 |
| 82 | Se 55 | −0.0131 −0.0151 −0.0000 | 6.59 | 33.046 | 13 |
| 83 | Se 55 | −0.0134 0.0149 −0.0000 | 6.78 | 36.538 | 12 |
| 84 | Se 55 | 0.0035 0.0007 −0.0197 | 6.90 | 34.309 | 13 |
| 85 | Se 57 | −0.0131 −0.0151 −0.0000 | 7.79 | 33.090 | 13 |
| 86 | Se 57 | −0.0134 0.0149 −0.0000 | 6.43 | 32.926 | 12 |
| 87 | Se 57 | 0.0035 0.0007 −0.0197 | 7.93 | 38.679 | 13 |
| 88 | Se 59 | −0.0131 −0.0151 −0.0000 | 7.12 | 36.105 | 13 |
| 89 | Se 59 | −0.0134 0.0149 −0.0000 | 7.19 | 37.847 | 13 |
| 90 | Se 59 | 0.0035 0.0007 −0.0197 | 6.73 | 36.360 | 13 |
| 91 | Se 61 | −0.0131 −0.0151 −0.0000 | 7.94 | 38.724 | 13 |
| 92 | Se 61 | −0.0134 0.0149 −0.0000 | 7.09 | 34.562 | 13 |
| 93 | Se 61 | 0.0035 0.0007 −0.0197 | 7.91 | 38.562 | 12 |
| 94 | Se 63 | −0.0131 −0.0151 −0.0000 | 6.86 | 35.508 | 13 |
| 95 | Se 63 | −0.0134 0.0149 −0.0000 | 7.11 | 35.286 | 13 |
| 96 | Se 63 | 0.0035 0.0007 −0.0197 | 6.89 | 36.426 | 15 |
| 97 | Se 65 | −0.0131 −0.0151 −0.0000 | 7.84 | 38.080 | 15 |
| 98 | Se 65 | −0.0134 0.0149 −0.0000 | 7.30 | 36.024 | 12 |
| 99 | Se 65 | 0.0035 0.0007 −0.0197 | 8.41 | 40.015 | 13 |
| 100 | Ag 67 | −0.0131 −0.0151 −0.0000 | 1.52 | 4.571 | 14 |
| 101 | Ag 67 | −0.0134 0.0149 −0.0000 | 2.65 | 13.604 | 14 |
| 102 | Ag 67 | 0.0035 0.0007 −0.0197 | 1.13 | 4.276 | 13 |
| 103 | Ag 69 | −0.0131 −0.0151 −0.0000 | 0.36 | 2.834 | 13 |
| 104 | Ag 69 | −0.0134 0.0149 −0.0000 | 0.84 | 3.115 | 13 |
| 105 | Ag 69 | 0.0035 0.0007 −0.0197 | 1.17 | 2.939 | 13 |
| 106 | Ag 71 | −0.0131 −0.0151 −0.0000 | 1.04 | 3.383 | 13 |
| 107 | Ag 71 | −0.0134 0.0149 −0.0000 | −0.16 | 2.514 | 13 |
| 108 | Ag 71 | 0.0035 0.0007 −0.0197 | 1.27 | 5.209 | 13 |
| 109 | O 1 | 0.0131 0.0151 0.0000 | 5.54 | 24.013 | 13 |
| 110 | O 1 | 0.0134 −0.0149 0.0000 | 1.15 | 5.691 | 13 |
| 111 | O 1 | −0.0035 −0.0007 0.0197 | 1.18 | 6.160 | 14 |
| 112 | O 3 | 0.0131 0.0151 0.0000 | 1.16 | 4.523 | 15 |
| 113 | O 3 | 0.0134 −0.0149 0.0000 | 4.44 | 24.412 | 12 |
| 114 | O 3 | −0.0035 −0.0007 0.0197 | 2.10 | 9.300 | 13 |
| 115 | O 5 | 0.0131 0.0151 0.0000 | 1.07 | 5.499 | 15 |
| 116 | O 5 | 0.0134 −0.0149 0.0000 | 2.39 | 10.163 | 13 |
| 117 | O 5 | −0.0035 −0.0007 0.0197 | 4.60 | 26.508 | 13 |
| 118 | O 7 | 0.0131 0.0151 0.0000 | 1.61 | 5.224 | 13 |
| 119 | O 7 | 0.0134 −0.0149 0.0000 | 3.46 | 17.919 | 14 |
| 120 | O 7 | −0.0035 −0.0007 0.0197 | 2.55 | 13.797 | 14 |
| 121 | O 9 | 0.0131 0.0151 0.0000 | 1.40 | 5.139 | 13 |
| 122 | O 9 | 0.0134 −0.0149 0.0000 | 1.73 | 10.702 | 13 |
| 123 | O 9 | −0.0035 −0.0007 0.0197 | 6.77 | 29.060 | 14 |
| 124 | O 11 | 0.0131 0.0151 0.0000 | 5.18 | 25.312 | 13 |
| 125 | O 11 | 0.0134 −0.0149 0.0000 | 0.66 | 5.269 | 13 |
| 126 | O 11 | −0.0035 −0.0007 0.0197 | 1.25 | 4.515 | 13 |
| 127 | O 13 | 0.0131 0.0151 0.0000 | 5.02 | 24.699 | 13 |
| 128 | O 13 | 0.0134 −0.0149 0.0000 | 1.30 | 6.687 | 14 |
| 129 | O 13 | −0.0035 −0.0007 0.0197 | 1.69 | 8.773 | 13 |
| 130 | O 15 | 0.0131 0.0151 0.0000 | 0.86 | 4.792 | 13 |
| 131 | O 15 | 0.0134 −0.0149 0.0000 | 3.72 | 19.738 | 12 |
| 132 | O 15 | −0.0035 −0.0007 0.0197 | 2.02 | 12.029 | 14 |
| 133 | O 17 | 0.0131 0.0151 0.0000 | 0.72 | 4.507 | 13 |
| 134 | O 17 | 0.0134 −0.0149 0.0000 | 2.01 | 10.132 | 13 |
| 135 | O 17 | −0.0035 −0.0007 0.0197 | 4.51 | 23.836 | 13 |
| 136 | O 19 | 0.0131 0.0151 0.0000 | 1.16 | 4.486 | 13 |
| 137 | O 19 | 0.0134 −0.0149 0.0000 | 3.47 | 16.708 | 14 |
| 138 | O 19 | −0.0035 −0.0007 0.0197 | 2.51 | 11.775 | 13 |
| 139 | O 21 | 0.0131 0.0151 0.0000 | 1.03 | 4.041 | 13 |
| 140 | O 21 | 0.0134 −0.0149 0.0000 | 1.95 | 10.392 | 13 |
| 141 | O 21 | −0.0035 −0.0007 0.0197 | 5.71 | 27.656 | 13 |
| 142 | O 23 | 0.0131 0.0151 0.0000 | 5.48 | 27.539 | 12 |
| 143 | O 23 | 0.0134 −0.0149 0.0000 | 1.29 | 6.325 | 14 |
| 144 | O 23 | −0.0035 −0.0007 0.0197 | 1.64 | 7.633 | 13 |
| 145 | O 25 | 0.0131 0.0151 0.0000 | 4.38 | 22.868 | 14 |
| 146 | O 25 | 0.0134 −0.0149 0.0000 | 1.24 | 4.879 | 15 |
| 147 | O 25 | −0.0035 −0.0007 0.0197 | 2.35 | 12.060 | 14 |
| 148 | O 27 | 0.0131 0.0151 0.0000 | 0.91 | 5.198 | 14 |
| 149 | O 27 | 0.0134 −0.0149 0.0000 | 3.69 | 19.476 | 15 |
| 150 | O 27 | −0.0035 −0.0007 0.0197 | 1.95 | 9.768 | 12 |
| 151 | O 29 | 0.0131 0.0151 0.0000 | 1.20 | 5.334 | 13 |
| 152 | O 29 | 0.0134 −0.0149 0.0000 | 1.44 | 7.236 | 13 |
| 153 | O 29 | −0.0035 −0.0007 0.0197 | 4.87 | 25.708 | 14 |
| 154 | O 31 | 0.0131 0.0151 0.0000 | 1.03 | 5.149 | 14 |
| 155 | O 31 | 0.0134 −0.0149 0.0000 | 4.10 | 19.622 | 13 |
| 156 | O 31 | −0.0035 −0.0007 0.0197 | 2.16 | 9.896 | 13 |
| 157 | O 33 | 0.0131 0.0151 0.0000 | 1.19 | 5.093 | 13 |
| 158 | O 33 | 0.0134 −0.0149 0.0000 | 1.82 | 9.321 | 14 |
| 159 | O 33 | −0.0035 −0.0007 0.0197 | 6.06 | 28.066 | 13 |
| 160 | O 35 | 0.0131 0.0151 0.0000 | 5.24 | 26.174 | 12 |
| 161 | O 35 | 0.0134 −0.0149 0.0000 | 1.08 | 5.783 | 15 |
| 162 | O 35 | −0.0035 −0.0007 0.0197 | 2.19 | 10.617 | 14 |
| 163 | K 37 | 0.0131 0.0151 0.0000 | 0.65 | 3.231 | 13 |
| 164 | K 37 | 0.0134 −0.0149 0.0000 | 0.57 | 2.903 | 13 |
| 165 | K 37 | −0.0035 −0.0007 0.0197 | 0.85 | 3.766 | 13 |
| 166 | K 39 | 0.0131 0.0151 0.0000 | 0.38 | 2.157 | 12 |
| 167 | K 39 | 0.0134 −0.0149 0.0000 | 0.70 | 3.929 | 13 |
| 168 | K 39 | −0.0035 −0.0007 0.0197 | 0.58 | 3.367 | 13 |
| 169 | K 41 | 0.0131 0.0151 0.0000 | 0.66 | 3.954 | 13 |
| 170 | K 41 | 0.0134 −0.0149 0.0000 | 0.71 | 3.735 | 13 |
| 171 | K 41 | −0.0035 −0.0007 0.0197 | 0.70 | 2.561 | 12 |
| 172 | K 43 | 0.0131 0.0151 0.0000 | 0.46 | 2.665 | 14 |
| 173 | K 43 | 0.0134 −0.0149 0.0000 | 0.46 | 2.487 | 13 |
| 174 | K 43 | −0.0035 −0.0007 0.0197 | 0.67 | 2.315 | 15 |
| 175 | K 45 | 0.0131 0.0151 0.0000 | 0.71 | 2.927 | 13 |
| 176 | K 45 | 0.0134 −0.0149 0.0000 | 0.54 | 2.622 | 12 |
| 177 | K 45 | −0.0035 −0.0007 0.0197 | 0.45 | 3.198 | 12 |
| 178 | K 47 | 0.0131 0.0151 0.0000 | 0.76 | 3.666 | 14 |
| 179 | K 47 | 0.0134 −0.0149 0.0000 | 0.70 | 3.441 | 13 |
| 180 | K 47 | −0.0035 −0.0007 0.0197 | 0.54 | 2.647 | 13 |
| 181 | K 49 | 0.0131 0.0151 0.0000 | 0.76 | 4.237 | 13 |
| 182 | K 49 | 0.0134 −0.0149 0.0000 | 0.84 | 4.210 | 13 |
| 183 | K 49 | −0.0035 −0.0007 0.0197 | 0.81 | 3.970 | 12 |
| 184 | K 51 | 0.0131 0.0151 0.0000 | 0.41 | 2.294 | 13 |
| 185 | K 51 | 0.0134 −0.0149 0.0000 | 0.45 | 2.617 | 13 |
| 186 | K 51 | −0.0035 −0.0007 0.0197 | 0.67 | 2.840 | 15 |
| 187 | K 53 | 0.0131 0.0151 0.0000 | 0.56 | 2.441 | 13 |
| 188 | K 53 | 0.0134 −0.0149 0.0000 | 0.52 | 2.482 | 13 |
| 189 | K 53 | −0.0035 −0.0007 0.0197 | 0.31 | 1.650 | 13 |
| 190 | Se 55 | 0.0131 0.0151 0.0000 | 7.18 | 35.865 | 13 |
| 191 | Se 55 | 0.0134 −0.0149 0.0000 | 7.35 | 34.131 | 14 |
| 192 | Se 55 | −0.0035 −0.0007 0.0197 | 7.46 | 37.542 | 14 |
| 193 | Se 57 | 0.0131 0.0151 0.0000 | 4.83 | 30.043 | 13 |
| 194 | Se 57 | 0.0134 −0.0149 0.0000 | 7.05 | 34.489 | 13 |
| 195 | Se 57 | −0.0035 −0.0007 0.0197 | 7.05 | 36.265 | 15 |
| 196 | Se 59 | 0.0131 0.0151 0.0000 | 7.84 | 38.726 | 14 |
| 197 | Se 59 | 0.0134 −0.0149 0.0000 | 7.59 | 36.075 | 14 |
| 198 | Se 59 | −0.0035 −0.0007 0.0197 | 8.19 | 38.283 | 13 |
| 199 | Se 61 | 0.0131 0.0151 0.0000 | 6.97 | 35.868 | 15 |
| 200 | Se 61 | 0.0134 −0.0149 0.0000 | 7.06 | 36.196 | 13 |
| 201 | Se 61 | −0.0035 −0.0007 0.0197 | 7.08 | 36.387 | 14 |
| 202 | Se 63 | 0.0131 0.0151 0.0000 | 7.86 | 38.100 | 13 |
| 203 | Se 63 | 0.0134 −0.0149 0.0000 | 6.61 | 33.311 | 13 |
| 204 | Se 63 | −0.0035 −0.0007 0.0197 | 8.13 | 38.712 | 13 |
| 205 | Se 65 | 0.0131 0.0151 0.0000 | 6.88 | 35.541 | 15 |
| 206 | Se 65 | 0.0134 −0.0149 0.0000 | 7.49 | 37.965 | 12 |
| 207 | Se 65 | −0.0035 −0.0007 0.0197 | 7.15 | 37.841 | 14 |
| 208 | Ag 67 | 0.0131 0.0151 0.0000 | 0.30 | 4.584 | 13 |
| 209 | Ag 67 | 0.0134 −0.0149 0.0000 | 2.79 | 13.542 | 14 |
| 210 | Ag 67 | −0.0035 −0.0007 0.0197 | 0.57 | 4.246 | 13 |
| 211 | Ag 69 | 0.0131 0.0151 0.0000 | 0.79 | 2.853 | 14 |
| 212 | Ag 69 | 0.0134 −0.0149 0.0000 | 0.36 | 2.845 | 14 |
| 213 | Ag 69 | −0.0035 −0.0007 0.0197 | −0.01 | 2.859 | 13 |
| 214 | Ag 71 | 0.0131 0.0151 0.0000 | 0.35 | 3.556 | 13 |
| 215 | Ag 71 | 0.0134 −0.0149 0.0000 | 1.17 | 2.563 | 13 |
| 216 | Ag 71 | −0.0035 −0.0007 0.0197 | 0.85 | 5.392 | 14 |

## The run that the report quotes

```
DAV:   7    -0.735798306935E+03    0.32997E-02   -0.66333E-03  1016   0.390E-01    0.194E-01
DAV:   8    -0.735796610367E+03    0.16966E-02   -0.55091E-03  1144   0.305E-01    0.960E-02
DAV:   9    -0.735796574444E+03    0.35923E-04   -0.24923E-03  1120   0.182E-01    0.528E-02
DAV:  10    -0.735796606632E+03   -0.32188E-04   -0.57668E-04  1072   0.792E-02    0.432E-02
DAV:  11    -0.735796611561E+03   -0.49298E-05   -0.87646E-05  1144   0.344E-02    0.257E-02
DAV:  12    -0.735796607777E+03    0.37843E-05   -0.21172E-05   928   0.204E-02    0.120E-02
DAV:  13    -0.735796608283E+03   -0.50545E-06   -0.82865E-06   688   0.189E-02
   1 F= -.73579661E+03 E0= -.73579661E+03  d E =-.182698E-19
```

```
  FREE ENERGIE OF THE ION-ELECTRON SYSTEM (eV)
  ---------------------------------------------------
  free  energy   TOTEN  =      -735.79660828 eV

  energy  without entropy=     -735.79660828  energy(sigma->0) =     -735.79660828
 POSITION                                       TOTAL-FORCE (eV/Angst)
 -----------------------------------------------------------------------------------
     -4.57431     -0.06825     -3.45530        -0.025488     -0.021606     -0.000401
    -10.61985     -0.07004     -3.47039        -0.025033     -0.021214     -0.000544
     -7.02489      0.31936     -4.38095         0.005687     -0.021864     -0.008846
     -0.97935      0.32115     -4.36586         0.005656     -0.021427     -0.009368
     -0.60039     -0.68771     -1.92903        -0.012123      0.013816      0.042608
     -6.64593     -0.68950     -1.94412        -0.011377      0.011482      0.044942
     -8.24197      3.03597     -0.63205        -0.016710     -0.023708      0.010959
     -8.14941     -3.79651     -0.62862        -0.010098     -0.024734      0.013200
     -8.31672      3.59176     -3.23142        -0.000194     -0.026146     -0.050910
     -8.22416     -3.24072     -3.22799         0.000983     -0.026386     -0.051339
     -4.42117     -3.88664     -1.90572         0.004042     -0.020604     -0.013455
     -4.51373      2.94584     -1.90915         0.008043     -0.020024     -0.015679
     -1.58988      0.11678     -8.88971         0.001499      0.001136      0.004346
     -7.63542      0.11499     -8.90480         0.000452     -0.002633      0.005100
     -4.12666      0.21879     -9.64795         0.013018     -0.000600      0.019316
    -10.17220      0.21700     -9.66304         0.012684     -0.005689      0.021893
     -3.50880      0.16920     -7.06282         0.006065      0.010520      0.023829
     -9.55434      0.16741     -7.07791         0.006464      0.006574      0.022733
     -5.21035      3.26045     -5.57230        -0.010640     -0.007626     -0.004818
     -5.11779     -3.57203     -5.56886        -0.011126     -0.007729     -0.004182
     -5.71811      3.40665     -8.18332        -0.002337     -0.010275     -0.010077
     -5.62555     -3.42582     -8.17988        -0.006432     -0.009307     -0.007309
     -7.72383      3.32872     -6.45979        -0.002831     -0.000798     -0.003154
     -1.67829      3.33051     -6.44470        -0.005650     -0.001732     -0.003904
      1.14392      0.30073    -14.47703         0.001249      0.017712      0.000896
     -4.90162      0.29894    -14.49212         0.003987      0.018976      0.000160
     -1.54210      0.21151    -14.67954         0.007460     -0.003296      0.000211
     -7.58764      0.20972    -14.69463         0.007466      0.004804     -0.000036
     -0.38149      0.17699    -12.31759        -0.004005     -0.009008      0.006622
     -6.42703      0.17520    -12.33268        -0.005019     -0.004905      0.007507
     -1.84068     -3.42328    -11.04324        -0.123372      0.118735     -0.194738
     -1.93324      3.40920    -11.04668        -0.009722      0.006209     -0.013085
     -2.76302     -3.42721    -13.51560         0.078569     -0.253711     -0.482891
     -2.85558      3.40527    -13.51904        -0.003562     -0.009691     -0.034939
     -4.54640      3.38171    -11.48546         0.001845     -0.004477     -0.007719
     -4.45384     -3.45077    -11.48202         0.175891      0.115195     -0.140012
     -5.95817     -2.31025     -0.05984        -0.002743      0.010035     -0.019581
     -6.05073      4.52223     -0.06328         0.001113     -0.001076     -0.003226
     -3.07754     -1.65642     -5.13531         0.005075     -0.000468      0.000168
     -9.12308     -1.65821     -5.15040         0.005101     -0.000513      0.000696
     -9.22532      1.71886     -4.87817         0.005847      0.003144     -0.012665
     -3.17978      1.72065     -4.86308         0.005715      0.002966     -0.012414
     -3.04033     -4.12543     -8.64971         0.004114      0.008023     -0.025636
     -3.13289      2.70705     -8.65315         0.004360      0.000397     -0.009214
     -6.13560      0.85900     -6.85811        -0.004964     -0.004124      0.004237
     -0.09005      0.86079     -6.84302        -0.004845     -0.004025      0.004040
     -0.00036     -1.61914    -10.25500        -0.006320     -0.003322      0.002100
     -6.04590     -1.62093    -10.27010         0.007014     -0.004962     -0.000513
     -6.14515      1.75855    -10.26308        -0.001721      0.006122      0.001969
     -0.09961      1.76034    -10.24799         0.009356      0.008114     -0.000079
     -6.24107      2.76274    -13.60348         0.017003     -0.005454      0.000954
     -0.19553      2.76453    -13.58839        -0.003316     -0.001146      0.002954
     -9.23664      0.86237    -12.40118        -0.005466     -0.005347      0.015436
     -3.19110      0.86416    -12.38609        -0.003676      0.001012      0.005812
     -6.18365      6.00105     -3.55470        -0.021691      0.011068     -0.011454
     -6.09109     -0.83143     -3.55126        -0.020951      0.011053     -0.013271
     -3.00731     -2.91625     -1.78096         0.043017      0.052976      0.018219
     -9.05285     -2.91804     -1.79605         0.036536      0.052645      0.017989
     -3.10224     -0.56639     -8.54639        -0.018141     -0.004380     -0.037460
     -9.14778     -0.56818     -8.56148        -0.018469      0.004380     -0.037668
     -6.21913      4.06501     -6.70211         0.013656      0.007057      0.010103
     -6.12657     -2.76747     -6.69867         0.016308      0.006912      0.008098
     -0.21167     -0.50444    -13.86205        -0.005461     -0.007669     -0.015024
     -6.25722     -0.50623    -13.87714        -0.009164     -0.017494     -0.015364
     -3.02631     -2.69228    -12.03536        -0.132579      0.016931      0.815558
     -3.12235      4.13954    -12.01911         0.013826      0.009445      0.035916
     -7.44852      1.12376     -1.18897         0.020083      0.022972      0.017851
     -1.40298      1.12555     -1.17388         0.019244      0.021257      0.015504
     -6.24158      2.50507     -3.48787         0.000991     -0.014175      0.026281
     -6.14902     -4.32741     -3.48443         0.000598     -0.014252      0.025568
    -10.39714      0.75528     -1.21258        -0.012067      0.031933      0.008227
     -4.35160      0.75707     -1.19749        -0.012726      0.033995      0.008975
 -----------------------------------------------------------------------------------
    total drift:                                0.010720     -0.000764      0.001082
```

## Frequencies at the wave vectors that the supercell holds, in THz

(0.500, 0.500, 0.000): 0.18i 0.81 0.93 1.21 1.28 1.40 1.47 1.53 1.60 1.68 1.79 1.90 1.99 2.09 2.12 2.21 2.25 2.38 2.43 2.43 2.57 2.61 2.65 2.72 2.78 2.87 2.99 3.02 3.08 3.12 3.24 3.29 3.33 3.41 3.46 3.54 3.65 3.72 3.80 3.91 3.94 4.09 4.13 4.21 4.32 4.35 4.42 4.46 4.54 4.70 4.72 4.87 4.91 4.92 5.01 5.08 5.21 5.26 5.34 5.39 5.51 5.62 5.66 5.79 5.96 5.97 6.19 6.25 6.43 6.79 7.92 9.32 10.69 10.73 10.78 10.85 10.89 10.99 11.04 11.09 11.15 11.18 11.42 11.59 12.52 12.80 13.01 13.24 13.52 13.90 20.98 21.75 22.00 22.08 22.22 22.60 23.02 23.14 23.20 23.26 23.57 23.85 24.00 24.33 24.47 24.59 24.69 24.77

Further known sources of error: the phonons' missing dipole–dipole term; the cutoff or the Fourier grid.
